# Phonons of In2O3 in DFT: ErCrInO5

Calculated with VASP (r²SCAN+rVV10) and phonopy.

## The displacements

| Run | Atom | Displacement (Å) | Energy above the undisplaced cell (meV) | Restoring force over displacement (eV/Å²) | Electronic steps |
| --- | --- | --- | --- | --- | --- |
| 1 | O 1 | 0.0000 0.0000 0.0200 | 2.74 | 14.298 | 21 |
| 2 | O 1 | 0.0000 0.0200 0.0000 | 2.19 | 10.541 | 14 |
| 3 | O 1 | −0.0200 0.0000 0.0000 | 2.16 | 10.475 | 23 |
| 4 | In 49 | 0.0000 0.0141 0.0141 | 3.54 | 16.994 | 11 |
| 5 | In 49 | −0.0200 0.0000 0.0000 | 3.13 | 15.550 | 20 |
| 6 | In 53 | 0.0000 0.0000 0.0200 | 3.37 | 16.373 | 13 |
| 7 | O 1 | 0.0000 0.0000 −0.0200 | 2.83 | 14.052 | 14 |
| 8 | O 1 | 0.0000 −0.0200 0.0000 | 2.28 | 10.881 | 16 |
| 9 | O 1 | 0.0200 0.0000 0.0000 | 2.24 | 10.768 | 12 |
| 10 | In 49 | 0.0000 −0.0141 −0.0141 | 3.42 | 16.992 | 29 |
| 11 | In 49 | 0.0200 0.0000 0.0000 | 3.21 | 15.551 | 23 |
| 12 | In 53 | 0.0000 0.0000 −0.0200 | 3.37 | 16.425 | 33 |

## The run that the report quotes

```
DAV:  27    -0.114084662180E+04   -0.41969E-05   -0.26044E-05  7240   0.233E-01    0.149E-01
DAV:  28    -0.114084662922E+04   -0.74173E-05   -0.56110E-05  8592   0.152E-01    0.201E-01
DAV:  29    -0.114084662036E+04    0.88595E-05   -0.12102E-05  6832   0.778E-02    0.207E-01
DAV:  30    -0.114084660741E+04    0.12944E-04   -0.65394E-06  4968   0.284E-02    0.198E-01
DAV:  31    -0.114084658671E+04    0.20703E-04   -0.25397E-05  7424   0.409E-02    0.160E-01
DAV:  32    -0.114084658235E+04    0.43563E-05   -0.74980E-05  9176   0.547E-02    0.993E-02
DAV:  33    -0.114084658379E+04   -0.14389E-05   -0.10985E-05  5136   0.521E-02
   1 F= -.11408466E+04 E0= -.11408466E+04  d E =-.767692E-23
```

```
  FREE ENERGIE OF THE ION-ELECTRON SYSTEM (eV)
  ---------------------------------------------------
  free  energy   TOTEN  =     -1140.84658379 eV

  energy  without entropy=    -1140.84658379  energy(sigma->0) =    -1140.84658379
 POSITION                                       TOTAL-FORCE (eV/Angst)
 -----------------------------------------------------------------------------------
     -9.17064      1.42261      6.40638        -0.001703      0.004281      0.005136
     -4.10233      6.49091      1.33808        -0.009432      0.001926     -0.002762
     -6.40639      4.10234      1.42260         0.009560     -0.000966     -0.002699
     -1.33808      9.17064      6.49091         0.000702     -0.002833      0.005959
     -3.73023      0.96597      1.42261        -0.000602     -0.000753     -0.000280
     -8.79853      6.03428      6.49091        -0.002925     -0.004440      0.014921
     -4.10234      3.64570      3.73022        -0.001489     -0.001959      0.002364
     -9.17064      8.71401      8.79853        -0.005938     -0.005135     -0.005411
     -8.79853      0.96597      3.64570         0.000759     -0.003143      0.003272
     -3.73022      6.03427      8.71401         0.009691     -0.001723     -0.005570
     -4.10233      1.42261      8.79852         0.001476      0.003128     -0.000458
     -9.17064      6.49091      3.73022         0.002762      0.003269      0.012945
     -8.71400      8.79852      6.03428         0.000716     -0.001015      0.002648
     -3.64570      3.73022      0.96597         0.002345     -0.004716     -0.008006
     -8.71400      6.40638      0.96597        -0.019687     -0.017025     -0.035218
     -3.64570      1.33808      6.03428         0.001549      0.000167      0.001424
     -6.49091      1.33808      0.96597         0.000983     -0.002172     -0.003290
     -1.42260      6.40639      6.03427        -0.000236     -0.001778      0.010569
     -6.03427      1.42260      3.73022         0.001122      0.000823      0.002130
     -0.96597      6.49091      8.79853        -0.014558      0.031053     -0.048667
     -6.49091      3.73022      6.03427        -0.002838      0.001453      0.004713
     -1.42260      8.79853      0.96597        -0.002722      0.007114     -0.006881
     -6.49091      8.79853      4.10233        -0.000660      0.000855      0.002600
     -1.42261      3.73023      9.17064        -0.023558     -0.017819     -0.034791
     -9.17064      3.64570      1.33808        -0.012918      0.024913     -0.047042
     -4.10234      8.71401      6.40639         0.000211     -0.001696      0.001397
     -0.96597      3.64570      6.40639         0.003877      0.001287      0.012401
     -6.03428      8.71400      1.33809         0.002643      0.001113     -0.001230
     -1.33809      6.03428      1.42261         0.024373     -0.017476     -0.050564
     -6.40639      0.96597      6.49091        -0.000121      0.000255      0.002694
     -6.40639      6.03427      3.64570         0.002836      0.000161      0.002883
     -1.33808      0.96597      8.71401         0.000438      0.007042     -0.003538
     -3.73022      9.17064      3.64570        -0.000645      0.001361      0.000540
     -8.79852      4.10233      8.71400         0.027560     -0.019151     -0.056110
     -8.71401      3.73022      4.10234         0.002485     -0.001107      0.011685
     -3.64570      8.79853      9.17064         0.003558     -0.001664     -0.002184
     -0.96597      1.42260      1.33808        -0.005568     -0.001910     -0.005186
     -6.03427      6.49091      6.40639        -0.001006      0.000834      0.001959
     -1.33808      4.10233      3.64570        -0.002708     -0.003166      0.012338
     -6.40638      9.17064      8.71400        -0.000237      0.000631     -0.002613
     -8.79853      9.17064      1.42260         0.000601      0.007686     -0.000252
     -3.73022      4.10234      6.49091         0.002863      0.001323      0.005842
     -8.71401      1.33808      9.17064         0.000718      0.007434     -0.006437
     -3.64570      6.40639      4.10234         0.000270      0.001144      0.005752
     -6.49091      6.40639      9.17064        -0.000464     -0.005337     -0.007309
     -1.42261      1.33809      4.10233        -0.002368     -0.001364      0.003326
     -6.03428      3.64570      8.79853        -0.008726     -0.000648     -0.002466
     -0.96597      8.71400      3.73023        -0.001303      0.001494      0.005129
      0.00000      2.53415      2.87805         0.006537      0.017820     -0.026242
     -5.06831      7.60246      7.94635        -0.002960      0.000806     -0.006741
     -5.06831      2.53415      2.19026        -0.002596      0.001999      0.007043
      0.00000      7.60246      7.25856         0.006249      0.018862     -0.011770
      0.00000      5.06831     10.11661         0.058458      0.060218      0.328497
     -5.06831      0.00000      5.06831        -0.002149     -0.000491     -0.003883
      0.00000      0.00000      0.00000        -0.001257     -0.003341      0.011870
     -5.06831      5.06831      5.06831         0.000968      0.002783     -0.006419
     -7.60246      2.87805      0.00000        -0.002052     -0.009579      0.036186
     -2.53415      7.94635      5.06831        -0.001997     -0.006476     -0.007729
     -7.60246      2.19026      5.06831        -0.001187      0.006792     -0.007383
     -2.53415      7.25856      0.00000        -0.001327      0.004727      0.035116
     -5.06831      7.60246      2.87805        -0.001551     -0.001231     -0.007940
      0.00000      2.53415      7.94635        -0.001564     -0.038319     -0.027259
      0.00000      7.60246      2.19026        -0.002863     -0.037421     -0.015801
     -5.06831      2.53415      7.25856        -0.002481     -0.002289      0.002944
     -7.94635      0.00000      7.60246         0.009276     -0.001233     -0.001839
     -2.87805      5.06831      2.53415         0.028619      0.008078     -0.011972
     -2.53415      2.87805      5.06831        -0.000720     -0.005388     -0.011704
     -7.60246      7.94635      0.00000        -0.005022     -0.013739      0.016321
     -5.06831      0.00000      0.00000        -0.001732     -0.003819      0.006211
      0.00000      5.06831      5.06831         0.001811     -0.000817     -0.019118
      0.00000      0.00000      5.06831         0.002673      0.001064     -0.008020
     -5.06831      5.06831      0.00000        -0.002589      0.001467      0.009915
     -2.53415      2.19026      0.00000        -0.002985     -0.000858      0.014996
     -7.60246      7.25856      5.06831         0.001157      0.005862     -0.009113
     -7.25856      5.06831      7.60246         0.016919      0.008546     -0.013717
     -2.19026      0.00000      2.53415        -0.004486     -0.000915     -0.002760
     -7.25856      0.00000      2.53415        -0.009659     -0.001183     -0.001355
     -2.19026      5.06831      7.60246        -0.041361     -0.002447     -0.032783
     -7.94635      5.06831      2.53415        -0.025550     -0.002333     -0.032412
     -2.87805      0.00000      7.60246         0.003735      0.001108      0.001200
 -----------------------------------------------------------------------------------
    total drift:                                0.001495      0.001067     -0.002086
```

## Frequencies at the wave vectors that the supercell holds, in THz

(0.500, 0.500, 0.500): 2.57 2.57 2.65 2.65 2.65 2.79 2.79 2.82 2.90 2.90 2.90 3.01 3.14 3.14 3.14 3.41 3.41 3.41 3.64 3.64 4.36 4.66 4.66 4.66 4.77 4.77 4.77 4.95 5.29 5.29 5.29 5.38 5.38 5.38 6.15 6.15 6.15 6.24 6.24 6.24 6.80 6.80 6.90 6.90 7.59 7.59 7.59 7.59 9.18 9.18 9.18 9.19 9.19 9.19 9.48 9.58 9.58 9.58 9.66 9.66 10.64 10.64 10.64 10.69 10.69 10.74 10.74 10.74 10.81 11.44 11.44 11.44 11.44 11.63 11.63 11.63 11.73 11.73 11.73 11.93 11.93 11.93 12.13 12.13 12.13 13.05 13.05 13.05 13.25 13.67 14.32 14.32 14.32 14.56 14.56 15.15 15.31 15.31 15.31 16.44 16.44 16.44 16.52 16.52 16.52 16.55 16.55 17.47 17.47 17.47 17.67 17.67 17.67 17.99 18.18 18.18 18.18 18.90 18.90 18.90

Further known sources of error: the electrons' incomplete convergence; the phonons' missing dipole–dipole term.
